# Searches of neighbouring compositions: TaVAu2O6

DFT here is VASP in r²SCAN+rVV10. “The potential” is a learned interatomic potential.

TaAuO4, as DFT relaxed it:
P21/m; a 3.868, b 6.673, c 6.080, α 90.0, β 106.9, γ 90.0
Ta 2e 0.564 0.750 0.564
Au 2b 0.500 0.500 0.000
O 4f 0.575 0.046 0.694
O 2e 0.947 0.250 0.419
O 2e 0.275 0.250 0.066
Ta has 7 O at 1.86–2.15 Å; Au has 4 O at 1.98–1.99 Å.

The relaxation of TaAuO4 on the coarser k-mesh, printed by the script:
step   energy/eV  volume/Å³  force/(eV/Å)  pressure/GPa  cycles
   1  -269.42172    150.024        0.4483         2.108       9
   2  -269.45353    150.205        0.1273         0.098      11
   3   -269.4548    150.322        0.0326         0.009      12
   4  -269.45498    150.126        0.0108        -0.013      12

VASP's OSZICAR for TaAuO4, on the final 6×4×4 k-mesh:
       N       E                     dE             d eps       ncg     rms          rms(c)
DAV:   1    -0.269610267357E+03   -0.26961E+03   -0.40699E+00  9454   0.247E+01    0.638E+01
DAV:   2    -0.269451221140E+03    0.15905E+00   -0.54401E-01 11256   0.122E+01    0.395E+01
DAV:   3    -0.269460195729E+03   -0.89746E-02   -0.75963E-02 12160   0.482E+00    0.259E+00
DAV:   4    -0.269456223928E+03    0.39718E-02   -0.11695E-02 11336   0.200E+00    0.696E-01
DAV:   5    -0.269456314940E+03   -0.91012E-04   -0.37615E-03 11632   0.624E-01    0.376E-01
DAV:   6    -0.269456425317E+03   -0.11038E-03   -0.74680E-04 10568   0.545E-01    0.142E-01
DAV:   7    -0.269456303681E+03    0.12164E-03   -0.18079E-04 11168   0.311E-01    0.177E-01
DAV:   8    -0.269456304916E+03   -0.12351E-05   -0.80618E-05  9896   0.737E-02    0.212E-02
DAV:   9    -0.269456305473E+03   -0.55634E-06   -0.23797E-06  5160   0.212E-02
   1 F= -.26945631E+03 E0= -.26945631E+03  d E =-.130682E-11

VAuO4, as DFT relaxed it:
P21/c; a 5.373, b 9.906, c 6.954, α 90.0, β 126.0, γ 90.0
V 4e 0.806 0.751 0.345
Au 2b 0.500 0.500 0.500
Au 2d 0.500 0.500 0.000
O 4e 0.526 0.904 0.263
O 4e 0.863 0.596 0.263
O 4e 0.313 0.319 0.469
O 4e 0.859 0.312 0.972
V has 3 O at 1.59–1.88 Å, not counting any longer bonds; Au has 4 O at 1.96–2.01 Å.
These counts stop at a tight bond cutoff, and leave out longer V–O bonds that the coordinates give.

The relaxation of VAuO4 on the coarser k-mesh, printed by the script:
step   energy/eV  volume/Å³  force/(eV/Å)  pressure/GPa  cycles
   1  -389.65758    303.757        0.3157         0.343      17
   2  -389.65722    297.692        0.3188         1.307      14
   3  -389.70241    300.042        0.0544         0.069      13
   4  -389.70456    298.595        0.0633         0.287      12
   5  -389.70541    299.593        0.0266        -0.026      12

VASP's OSZICAR for VAuO4, on the final 5×4×3 k-mesh:
       N       E                     dE             d eps       ncg     rms          rms(c)
DAV:   1    -0.391310983388E+03   -0.39131E+03   -0.59431E+00 11712   0.420E+01    0.108E+01
DAV:   2    -0.392435006298E+03   -0.11240E+01   -0.56708E+00 11512   0.580E+01    0.172E+01
DAV:   3    -0.389696870402E+03    0.27381E+01   -0.16601E+00 11088   0.423E+01    0.468E+00
DAV:   4    -0.389705026238E+03   -0.81558E-02   -0.30149E-01 12144   0.569E+00    0.353E+00
DAV:   5    -0.389722115006E+03   -0.17089E-01   -0.41379E-02 12096   0.246E+00    0.148E+00
DAV:   6    -0.389705344496E+03    0.16771E-01   -0.15365E-02 12136   0.266E+00    0.231E-01
DAV:   7    -0.389705733836E+03   -0.38934E-03   -0.58574E-03 11952   0.664E-01    0.202E-01
DAV:   8    -0.389705687572E+03    0.46265E-04   -0.52549E-04 11400   0.225E-01    0.188E-01
DAV:   9    -0.389705631493E+03    0.56079E-04   -0.10412E-04  9176   0.894E-02    0.113E-01
DAV:  10    -0.389705605935E+03    0.25558E-04   -0.86417E-05  9376   0.834E-02    0.273E-02
DAV:  11    -0.389705605651E+03    0.28448E-06   -0.69177E-06  5104   0.442E-02
   1 F= -.38970561E+03 E0= -.38970561E+03  d E =-.169161E-27

V3AuO8, as DFT relaxed it:
P-1; a 3.569, b 8.330, c 10.283, α 93.8, β 90.6, γ 90.2
V 2i 0.760 0.245 0.516
V 2i 0.301 0.466 0.721
V 2i 0.725 0.918 0.263
Au 2i 0.967 0.323 0.996
O 2i 0.254 0.284 0.828
O 2i 0.260 0.260 0.574
O 2i 0.247 0.602 0.582
O 2i 0.754 0.087 0.413
O 2i 0.234 0.569 0.313
O 2i 0.758 0.106 0.687
O 2i 0.280 0.969 0.854
O 2i 0.703 0.394 0.158
V has 3 to 5 O at 1.57–1.96 Å, not counting any longer bonds; Au has 2 O at 1.98–2.02 Å.
These counts stop at a tight bond cutoff, and leave out longer V–O bonds that the coordinates give.

The relaxation of V3AuO8 on the coarser k-mesh, printed by the script:
step   energy/eV  volume/Å³  force/(eV/Å)  pressure/GPa  cycles
   1  -337.74018     309.17        0.8211        -1.102      13
   2  -337.74637    302.993        0.7914        -0.299      15
   3  -337.80725    303.279        0.1233         0.289      14
   4  -337.81231    306.588        0.2014        -0.286      15
   5  -337.82076    305.147        0.0769         0.004      14
   6  -337.82265    305.045        0.0355          0.03      13

VASP's OSZICAR for V3AuO8, on the final 7×3×3 k-mesh:
       N       E                     dE             d eps       ncg     rms          rms(c)
DAV:   1    -0.341655665222E+03   -0.34166E+03   -0.11721E+01 15888   0.555E+01    0.131E+01
DAV:   2    -0.342468600985E+03   -0.81294E+00   -0.14460E+01 16200   0.823E+01    0.235E+01
DAV:   3    -0.338076173259E+03    0.43924E+01   -0.61486E+00 16152   0.639E+01    0.451E+00
DAV:   4    -0.338020732443E+03    0.55441E-01   -0.10257E+00 16672   0.877E+00    0.408E+00
DAV:   5    -0.337849668362E+03    0.17106E+00   -0.21113E-01 16400   0.815E+00    0.308E+00
DAV:   6    -0.337843582370E+03    0.60860E-02   -0.94889E-02 16968   0.319E+00    0.977E-01
DAV:   7    -0.337837065500E+03    0.65169E-02   -0.63067E-02 16664   0.395E+00    0.959E-01
DAV:   8    -0.337837090362E+03   -0.24862E-04   -0.30178E-02 15984   0.162E+00    0.796E-01
DAV:   9    -0.337833109615E+03    0.39807E-02   -0.47046E-03 16248   0.110E+00    0.504E-01
DAV:  10    -0.337831508412E+03    0.16012E-02   -0.71012E-03 16000   0.123E+00    0.117E-01
DAV:  11    -0.337831434822E+03    0.73590E-04   -0.15462E-03 16776   0.470E-01    0.712E-02
DAV:  12    -0.337831419346E+03    0.15476E-04   -0.34775E-04 15096   0.185E-01    0.318E-02
DAV:  13    -0.337831421398E+03   -0.20517E-05   -0.60656E-05 12200   0.841E-02
   1 F= -.33783142E+03 E0= -.33783142E+03  d E =-.123878E-14

TaVAu2O8, as DFT relaxed it:
P-1; a 6.238, b 6.329, c 8.131, α 101.0, β 103.0, γ 99.1
Ta 2i 0.787 0.785 0.958
V 2i 0.291 0.296 0.462
Au 2i 0.745 0.241 0.738
Au 2i 0.759 0.261 0.254
O 2i 0.416 0.181 0.622
O 2i 0.011 0.243 0.450
O 2i 0.622 0.411 0.428
O 2i 0.221 0.440 0.245
O 2i 0.929 0.687 0.147
O 2i 0.480 0.724 0.946
O 2i 0.117 0.898 0.926
O 2i 0.711 0.921 0.733
Ta has 6 O at 1.86–2.16 Å; V has 4 O at 1.70–1.89 Å; Au has 4 O at 1.97–2.00 Å.
These counts stop at a tight bond cutoff, and leave out longer V–O bonds that the coordinates give.

The relaxation of TaVAu2O8 on the coarser k-mesh, printed by the script:
step   energy/eV  volume/Å³  force/(eV/Å)  pressure/GPa  cycles
   1  -463.13833    297.261         0.309         1.471      12
   2  -463.14097    303.199        0.2886         0.244      14
   3  -463.17299    300.315         0.071         0.017      12
   4  -463.17389    299.875        0.0121         0.041      12
   5   -463.2019    299.875        0.1088         0.059      12
   6  -463.18546    305.849        0.0956        -0.989      13
   7  -463.20613    300.138        0.0194        -0.053      16

VASP's OSZICAR for TaVAu2O8, on the final 4×4×3 k-mesh:
       N       E                     dE             d eps       ncg     rms          rms(c)
DAV:   1    -0.465018880079E+03   -0.46502E+03   -0.74986E+00 13664   0.453E+01    0.530E+01
DAV:   2    -0.465989350548E+03   -0.97047E+00   -0.50937E+00 13432   0.553E+01    0.376E+01
DAV:   3    -0.466892884459E+03   -0.90353E+00   -0.78887E+00 13256   0.994E+01    0.270E+01
DAV:   4    -0.463757485722E+03    0.31354E+01   -0.17289E+00 13632   0.208E+01    0.619E+00
DAV:   5    -0.463231213182E+03    0.52627E+00   -0.45546E-01 13344   0.128E+01    0.217E+00
DAV:   6    -0.463222660598E+03    0.85526E-02   -0.10057E-01 13976   0.273E+00    0.140E+00
DAV:   7    -0.463209492332E+03    0.13168E-01   -0.11948E-02 13896   0.164E+00    0.897E-01
DAV:   8    -0.463208296195E+03    0.11961E-02   -0.42933E-03 14440   0.678E-01    0.461E-01
DAV:   9    -0.463206172520E+03    0.21237E-02   -0.25284E-03 13832   0.101E+00    0.259E-01
DAV:  10    -0.463206134195E+03    0.38326E-04   -0.86271E-04 14040   0.272E-01    0.164E-01
DAV:  11    -0.463206129157E+03    0.50371E-05   -0.58690E-05 11056   0.665E-02
   1 F= -.46320613E+03 E0= -.46320613E+03  d E =-.103518E-23

Ta2O5, as DFT relaxed it:
C2/c; a 12.797, b 4.845, c 5.511, α 90.0, β 104.3, γ 90.0
Ta 8f 0.140 0.246 0.764
O 8f 0.295 0.427 0.872
O 4e 0.000 0.903 0.250
O 8f 0.391 0.942 0.031
Ta has 6 O at 1.84–2.14 Å.

The relaxation of Ta2O5 on the coarser k-mesh, printed by the script:
step   energy/eV  volume/Å³  force/(eV/Å)  pressure/GPa  cycles
   1  -304.37707    167.704        0.1589        -0.844       7
   2  -304.39334    165.402        0.0249        -0.027      10
   3  -304.39358    165.517         0.003         0.084      11

VASP's OSZICAR for Ta2O5, on the final 5×5×4 k-mesh:
       N       E                     dE             d eps       ncg     rms          rms(c)
DAV:   1    -0.304463486441E+03   -0.30446E+03   -0.48185E+00 10052   0.172E+01    0.823E+01
DAV:   2    -0.304393637651E+03    0.69849E-01   -0.28850E-01 11668   0.474E+00    0.505E+01
DAV:   3    -0.304398763312E+03   -0.51257E-02   -0.45127E-02 11772   0.228E+00    0.339E+00
DAV:   4    -0.304395357745E+03    0.34056E-02   -0.80380E-03 12052   0.894E-01    0.570E-01
DAV:   5    -0.304395492848E+03   -0.13510E-03   -0.16869E-03 11236   0.251E-01    0.229E-01
DAV:   6    -0.304395464659E+03    0.28189E-04   -0.14611E-04 10708   0.149E-01    0.747E-02
DAV:   7    -0.304395463802E+03    0.85666E-06   -0.19774E-05  7593   0.393E-02
   1 F= -.30439546E+03 E0= -.30439546E+03  d E =-.328653E-15

V2O5, as DFT relaxed it:
Pmmn (origin choice 1); a 3.535, b 11.566, c 4.216, α 90.0, β 90.0, γ 90.0
V 4e 0.000 0.148 0.889
O 2a 0.000 0.000 0.994
O 4e 0.000 0.147 0.514
O 4e 0.500 0.181 0.997
V has 4 O at 1.58–1.87 Å.
These counts stop at a tight bond cutoff, and leave out longer V–O bonds that the coordinates give.

The relaxation of V2O5 on the coarser k-mesh, printed by the script:
step   energy/eV  volume/Å³  force/(eV/Å)  pressure/GPa  cycles
   1  -155.85503    175.729        0.9727        -3.795      15
   2  -155.86744    172.226        0.9131        -2.749      12
   3  -155.90783     172.54        0.1342        -0.493      11
   4   -155.9095    172.881        0.0607         0.057      11
   5  -155.90987    172.377        0.0051         0.055      11

VASP's OSZICAR for V2O5, on the final 7×6×2 k-mesh:
       N       E                     dE             d eps       ncg     rms          rms(c)
DAV:   1    -0.158293320621E+03   -0.15829E+03   -0.44968E+00  8780   0.592E+01    0.116E+01
DAV:   2    -0.159084954374E+03   -0.79163E+00   -0.77869E+00  9096   0.842E+01    0.171E+01
DAV:   3    -0.155965302990E+03    0.31197E+01   -0.21821E+00  8944   0.608E+01    0.175E+00
DAV:   4    -0.155945414629E+03    0.19888E-01   -0.48983E-01  8976   0.554E+00    0.153E+00
DAV:   5    -0.155911216291E+03    0.34198E-01   -0.35979E-02  9376   0.473E+00    0.421E-01
DAV:   6    -0.155918951176E+03   -0.77349E-02   -0.24174E-02  9376   0.313E+00    0.796E-01
DAV:   7    -0.155912242016E+03    0.67092E-02   -0.54969E-03  9200   0.227E+00    0.275E-01
DAV:   8    -0.155912257833E+03   -0.15816E-04   -0.10601E-03  8968   0.288E-01    0.193E-01
DAV:   9    -0.155912002746E+03    0.25509E-03   -0.26184E-04  8952   0.332E-01    0.113E-01
DAV:  10    -0.155911957959E+03    0.44787E-04   -0.56697E-05  8016   0.788E-02    0.893E-02
DAV:  11    -0.155911885441E+03    0.72518E-04   -0.10353E-04  8692   0.197E-01    0.266E-02
DAV:  12    -0.155911882154E+03    0.32869E-05   -0.13559E-05  5040   0.464E-02
   1 F= -.15591188E+03 E0= -.15591188E+03  d E =-.622957E-29

The lowest states of the two searches for VAuO3, in the potential:
group  atoms  Å³/atom  meV/atom
C2/m      10    12.32       0.0
C2/m      10    12.32       0.0
Pnma      20    12.44       1.0
Pnma      20    12.44       1.0
Cm        30    12.88       2.3
Cm        30    12.88       2.3
P1        30    12.90       3.6
P1        30    12.90       3.6
Cm        30    12.77       6.1
P1        30    12.78       8.4
P21/m     10    15.01       8.7
Cm        30    12.76       9.4

The lowest of them:
C2/m; a 14.938, b 2.839, c 6.316, α 90.0, β 113.0, γ 90.0
V 4i 0.138 0.500 0.442
Au 4i 0.340 0.500 0.026
O 4i 0.031 0.500 0.248
O 4i 0.306 0.500 0.681
O 4i 0.130 0.000 0.632
V has 3 O at 1.59–1.89 Å, not counting any longer bonds; Au has 2 O at 2.02–2.04 Å; V–V contacts of 2.84 Å.
These counts stop at a tight bond cutoff, and leave out longer V–O bonds that the coordinates give.

The lowest states of the two searches for TaAuO3, in the potential:
group  atoms  Å³/atom  meV/atom
C2/m      20    14.53       0.0
C2/m      20    14.53       0.0
Cm        20    14.96      12.5
Cm        20    14.96      12.5
P-1       20    14.71      14.9
C2        20    15.07      15.8
C2/m      20    14.70      16.2
P1        20    15.73      20.4
P1        20    15.69      23.5
C2/c      10    13.64      25.4
C2/c      10    13.64      25.4
P-1       10    14.43      26.4

The lowest of them:
C2/m; a 9.496, b 8.559, c 7.151, α 90.0, β 90.6, γ 90.0
Ta 4i 0.746 0.000 0.784
Ta 4g 0.500 0.298 0.000
Au 4i 0.767 0.000 0.297
Au 4h 0.500 0.326 0.500
O 4i 0.870 0.000 0.049
O 4i 0.679 0.000 0.548
O 8j 0.630 0.161 0.898
O 8j 0.598 0.337 0.243
Ta has 5 or 6 O at 1.80–2.15 Å, not counting any longer bonds; Au has 2 O at 1.99–2.07 Å.
These counts stop at a tight bond cutoff, and leave out longer Ta–O bonds that the coordinates give.

The lowest states of the two searches for Au2O, in the potential:
group  atoms  Å³/atom  meV/atom
C2/m      24    15.11       0.0
C2/m      24    15.10       0.0
C2/m      24    15.05       0.9
C2/m      24    15.05       0.9
Cm        48    15.24       3.7
Cm        24    15.38       6.6
C2/m      12    15.01       7.0
C2/m      12    15.00       7.0
Cm        36    15.21      10.3
P2/m      18    14.93      10.7
C2/m      18    15.14      11.5
C2/m      18    15.40      12.6

The lowest of them:
C2/m; a 11.974, b 2.967, c 20.616, α 90.0, β 98.1, γ 90.0
Au 4i 0.650 0.500 0.589
Au 4i 0.672 0.500 0.456
Au 4i 0.791 0.500 0.245
Au 4i 0.824 0.500 0.045
Au 4i 0.849 0.500 0.906
Au 4i 0.972 0.000 0.134
Au 2d 0.000 0.500 0.500
Au 4i 0.546 0.000 0.300
Au 2a 0.000 0.000 0.000
O 4i 0.706 0.500 0.819
O 4i 0.783 0.000 0.309
O 4i 0.947 0.000 0.764
O 4i 0.543 0.500 0.364
Au has 1 to 8 O at 1.99–4.98 Å.
The high counts for Au are of unbonded contacts.

The lowest states of the two searches for VAu3O4, in the potential:
group  atoms  Å³/atom  meV/atom
P1        48    13.88       0.0
P1        48    13.86       1.1
P1        48    13.60       2.9
P1        32    14.88       5.0
P1        32    14.93       5.0
P1        32    15.09       5.6
Cmmm       8    13.64      27.5
P-1       16    14.54      31.4
P-1       16    14.14      32.1
P-1       16    16.65      37.8
P-1       16    13.37      38.2
P1        32    14.04      41.3

The lowest of them:
P1; a 5.820, b 9.335, c 12.538, α 88.6, β 79.9, γ 83.4
V 0.676 0.549 0.985
V 0.378 0.467 0.637
V 0.725 0.375 0.404
V 0.155 0.561 0.037
V 0.882 0.471 0.634
V 0.223 0.353 0.418
Au 0.407 0.866 0.915
Au 0.597 0.753 0.474
Au 0.688 0.910 0.203
Au 0.256 0.847 0.651
Au 0.356 0.979 0.388
Au 0.146 0.168 0.768
Au 0.467 0.219 0.059
Au 0.439 0.687 0.287
Au 0.509 0.079 0.571
Au 0.907 0.866 0.914
Au 0.097 0.756 0.475
Au 0.193 0.913 0.200
Au 0.753 0.850 0.651
Au 0.856 0.984 0.388
Au 0.648 0.168 0.767
Au 0.969 0.219 0.057
Au 0.942 0.692 0.293
Au 0.011 0.075 0.572
O 0.782 0.218 0.342
O 0.144 0.766 0.994
O 0.324 0.618 0.706
O 0.513 0.531 0.896
O 0.631 0.364 0.700
O 0.918 0.577 0.130
O 0.661 0.524 0.535
O 0.695 0.362 0.050
O 0.451 0.304 0.511
O 0.734 0.079 0.083
O 0.485 0.463 0.347
O 0.171 0.963 0.831
O 0.287 0.216 0.337
O 0.646 0.765 0.996
O 0.820 0.619 0.706
O 0.964 0.543 0.924
O 0.116 0.365 0.704
O 0.391 0.580 0.100
O 0.147 0.529 0.537
O 0.207 0.356 0.023
O 0.964 0.298 0.510
O 0.239 0.075 0.069
O 0.987 0.462 0.349
O 0.668 0.964 0.833
V has 3 to 5 O at 1.61–1.95 Å, not counting any longer bonds; Au has 1 to 4 O at 1.97–2.63 Å; V–V contacts of 2.89 Å.
These counts stop at a tight bond cutoff, and leave out longer V–O bonds that the coordinates give.

The lowest states of the two searches for V3AuO8, in the potential:
group  atoms  Å³/atom  meV/atom
P-1       24    12.88       0.0
P-1       24    12.87       0.0
P21       24    13.18       0.5
P1        24    13.11       1.3
P1        24    12.99       3.9
P1        24    12.99       3.9
P1        24    13.86       5.2
P1        24    13.86       5.2
P2/c      24    11.45       7.5
P2/c      24    11.45       7.5
P21       24    12.59       8.9
P1        24    14.37      10.4

The lowest of them:
P-1; a 3.608, b 8.327, c 10.321, α 94.4, β 90.6, γ 90.0
V 2i 0.761 0.248 0.517
V 2i 0.309 0.463 0.723
V 2i 0.707 0.916 0.266
Au 2i 0.972 0.324 0.995
O 2i 0.256 0.286 0.829
O 2i 0.262 0.262 0.577
O 2i 0.246 0.602 0.580
O 2i 0.754 0.087 0.416
O 2i 0.234 0.565 0.312
O 2i 0.763 0.107 0.688
O 2i 0.295 0.971 0.850
O 2i 0.710 0.394 0.158
V has 3 or 4 O at 1.58–1.96 Å; Au has 2 O at 1.99–2.01 Å.
These counts stop at a tight bond cutoff, and leave out longer V–O bonds that the coordinates give.

The lowest states of the two searches for Ta3AuO8, in the potential:
group  atoms  Å³/atom  meV/atom
Ibam      24    11.22       0.0
Ibam      24    11.22       0.0
Pnc2      24    12.69      19.2
Pc        24    12.74      22.9
P21/c     24    12.74      22.9
P-1       24    12.77      27.5
C2/c      24    13.98      28.7
C2        24    13.79      29.4
C2/c      24    13.98      31.7
C2/c      24    13.98      31.7
Pc        24    13.09      36.2
P-1       24    13.67      38.9

The lowest of them:
Ibam; a 7.453, b 10.697, c 6.758, α 90.0, β 90.0, γ 90.0
Ta 8j 0.742 0.228 0.000
Ta 4b 0.500 0.000 0.250
Au 4c 0.000 0.000 0.000
O 8j 0.500 0.313 0.000
O 16k 0.314 0.852 0.706
O 8j 0.383 0.064 0.500
Ta has 7 or 8 O at 1.98–2.20 Å; Au has 2 O at 2.00 Å.

The lowest states of the two searches for Ta4Au2O11, in the potential:
group  atoms  Å³/atom  meV/atom
C2221     34    12.56       0.0
P-1       34    13.23       7.4
C2        34    12.60       7.7
P1        34    12.53      10.3
P1        34    12.53      11.9
P-1       17    12.63      12.2
P1        34    12.49      14.0
P1        34    12.58      23.4
P1        34    12.59      25.9
P1        17    12.54      35.4
P-1       17    13.33      36.4
P1        34    12.44      39.6

The lowest of them:
C2221; a 6.054, b 11.215, c 12.580, α 90.0, β 90.0, γ 90.0
Ta 4b 0.500 0.170 0.250
Ta 4a 0.366 0.000 0.500
Ta 8c 0.817 0.176 0.495
Au 8c 0.252 0.092 0.752
O 8c 0.514 0.168 0.973
O 8c 0.338 0.274 0.349
O 8c 0.376 0.038 0.345
O 8c 0.752 0.175 0.347
O 8c 0.105 0.114 0.505
O 4a 0.716 0.000 0.500
Ta has 6 or 7 O at 1.88–2.12 Å; Au has 2 O at 2.02–2.04 Å.

The lowest states of the two searches for VAuO4, in the potential:
group  atoms  Å³/atom  meV/atom
P21/c     24    12.66       0.0
P21/c     24    12.66       0.0
C2/c      12    11.87      23.3
C2/c      12    11.86      23.3
P1        24    12.81      31.8
P1        24    12.81      31.8
P21       24    13.23      35.3
Pnma      24    13.35      37.9
Pnma      24    13.34      37.9
Cm        36    13.47      39.4
Cmc21     36    13.54      41.7
Pmc21     24    13.63      41.7

The lowest of them:
P21/c; a 5.447, b 9.853, c 6.934, α 90.0, β 125.3, γ 90.0
V 4e 0.801 0.751 0.338
Au 2b 0.500 0.500 0.500
Au 2d 0.500 0.500 0.000
O 4e 0.528 0.905 0.264
O 4e 0.860 0.594 0.258
O 4e 0.320 0.319 0.474
O 4e 0.870 0.309 0.980
V has 3 O at 1.59–1.90 Å, not counting any longer bonds; Au has 4 O at 1.96–1.99 Å.
These counts stop at a tight bond cutoff, and leave out longer V–O bonds that the coordinates give.

The lowest states of the two searches for TaAuO4, in the potential:
group  atoms  Å³/atom  meV/atom
P21/m     12    12.50       0.0
P-1       24    12.35      33.4
P-1       24    12.31      34.4
P21/m     24    12.46      42.0
C2/m      12    12.73      63.4
Cmce      24    12.49      64.5
Cmce      24    12.48      64.5
P-1       12    12.24      67.5
P-1       12    12.24      67.5
P21/m     24    13.41      70.2
P-1       24    12.25      70.8
P-1       12    12.52      75.9

The lowest of them:
P21/m; a 3.886, b 6.638, c 6.061, α 90.0, β 106.4, γ 90.0
Ta 2e 0.579 0.250 0.566
Au 2b 0.500 0.000 0.000
O 4f 0.570 0.546 0.694
O 2e 0.946 0.750 0.421
O 2e 0.278 0.750 0.066
Ta has 7 O at 1.83–2.14 Å; Au has 4 O at 1.96–1.97 Å.

The lowest of them:
P-1; a 5.217, b 7.031, c 7.283, α 116.2, β 98.9, γ 103.0
Ta 2i 0.967 0.613 0.736
V 2i 0.552 0.905 0.772
Au 1e 0.500 0.500 0.000
Au 1b 0.000 0.000 0.500
O 2i 0.814 0.839 0.649
O 2i 0.767 0.356 0.443
O 2i 0.742 0.101 0.066
O 2i 0.505 0.088 0.710
O 2i 0.134 0.464 0.843
O 2i 0.666 0.642 0.849
Ta has 5 O at 1.84–2.09 Å, not counting any longer bonds; V has 3 O at 1.59–1.89 Å, not counting any longer bonds; Au has 2 or 4 O at 1.96–2.08 Å.
These counts stop at a tight bond cutoff, and leave out longer Ta–O and V–O bonds that the coordinates give.

The lowest states of the two searches for TaVAu2O7, in the potential:
group  atoms  Å³/atom  meV/atom
P-1       22    12.41       0.0
P-1       22    12.41       0.0
P21       22    12.91       1.3
P21       22    12.92       1.3
P-1       22    12.38       1.8
P-1       22    12.38       1.8
P1        11    14.06       2.2
P1        11    14.06       2.2
P-1       22    12.02       3.2
P-1       22    12.02       3.2
P1        22    12.46       5.5
P1        22    12.46       5.5

The lowest of them:
P-1; a 6.178, b 6.778, c 7.011, α 70.1, β 89.1, γ 81.7
Ta 2i 0.259 0.235 0.772
V 2i 0.282 0.713 0.459
Au 2i 0.299 0.658 0.980
Au 2i 0.731 0.703 0.750
O 2i 0.234 0.577 0.732
O 2i 0.618 0.635 0.517
O 2i 0.168 0.218 0.029
O 2i 0.586 0.254 0.805
O 2i 0.971 0.303 0.639
O 2i 0.311 0.955 0.797
O 2i 0.736 0.040 0.561
Ta has 5 O at 1.83–2.09 Å, not counting any longer bonds; V has 3 O at 1.62–1.86 Å, not counting any longer bonds; Au has 3 O at 1.94–2.22 Å; Au–Au contacts of 2.56 Å.
These counts stop at a tight bond cutoff, and leave out longer Ta–O and V–O bonds that the coordinates give.

The lowest states of the two searches for TaVAu2O8, in the potential:
group  atoms  Å³/atom  meV/atom
P-1       24    12.39       0.0
P-1       24    12.38       0.0
P-1       24    12.35       1.3
C2        12    12.39       1.5
C2        12    12.39       1.5
P2/c      24    12.34       1.5
P-1       24    12.40       2.8
P-1       24    12.40       2.8
Pm        12    13.61       3.0
P-1       24    12.37       4.0
P-1       24    12.37       4.0
P-1       24    12.39       4.1

The lowest of them:
P-1; a 6.201, b 6.326, c 8.086, α 100.4, β 102.9, γ 99.4
Ta 2i 0.787 0.786 0.957
V 2i 0.292 0.297 0.462
Au 2i 0.746 0.242 0.739
Au 2i 0.759 0.261 0.253
O 2i 0.416 0.181 0.624
O 2i 0.010 0.242 0.450
O 2i 0.621 0.410 0.427
O 2i 0.221 0.441 0.244
O 2i 0.929 0.687 0.147
O 2i 0.479 0.723 0.947
O 2i 0.118 0.899 0.924
O 2i 0.712 0.924 0.734
Ta has 6 O at 1.86–2.15 Å; V has 4 O at 1.70–1.90 Å; Au has 4 O at 1.96–2.00 Å.
These counts stop at a tight bond cutoff, and leave out longer V–O bonds that the coordinates give.
